# Thermal expansion and heat capacity: K5Mn5Se3Br9, polymorph S57

The nominal charges in K5Mn5Se3Br9 are K +1, Mn +2, Se -2 and Br -1.

Thermal expansion and heat capacity of polymorph S57, from harmonic phonons in the learned potential
| At 300 K | Value | Error bar | The bar covers |
| --- | --- | --- | --- |
| Volume expansion, first order (10⁻⁶/K) | 88.2 | ±13.4 | supercell, mesh and strain; the two theories |
| Volume expansion, quasi-harmonic over volume (10⁻⁶/K) | 101.6 | ±13.6 | the two theories; the fit's range |
| Grüneisen parameter, αBV/Cv | 1.13 | ±0.17 | supercell, mesh and strain; the two theories |
| Cp (J/(K mol of atoms)) | 24.88 | ±0.22 | supercell, mesh and strain; the expansion's bar |
| Vibrational entropy (J/(K mol of atoms)) | 44.08 | ±0.01 | supercell, mesh and strain |
| Static bulk modulus (GPa) | 17.1 | ±0.1 | supercell, mesh and strain |
| Bulk modulus, quasi-harmonic over volume (GPa) | 14.6 | ±0.2 | the fit's range |
| Cp (J/(g K)) | 0.384 | ±0.003 | supercell, mesh and strain; the expansion's bar |
| Debye temperature of the hot limit, from the mean square frequency (K) | 244 | not calculated | nothing |

Linear expansion of S57 at 300 K, to first order (10⁻⁶/K)
| Run | Along a | Along b | Along c | Least principal value | Middle | Greatest |
| --- | --- | --- | --- | --- | --- | --- |
| Main | 18.3 | 35.7 | 28.3 | 16.3 | 26.3 | 45.6 |
| Repeated with other settings | 18.5 | 35.1 | 29.7 | 16.7 | 27.5 | 44.6 |

Against temperature
| T (K) | Volume expansion, first order (10⁻⁶/K) | Volume expansion, quasi-harmonic over volume (10⁻⁶/K) | Cp, first order (J/(g K)) | Bulk modulus, quasi-harmonic over volume (GPa) |
| --- | --- | --- | --- | --- |
| 100 | 74.1 | 79.2 | 0.302 | 16.2 |
| 200 | 85.6 | 94.7 | 0.366 | 15.4 |
| 300 | 88.2 | 101.6 | 0.384 | 14.6 |
| 400 | 89.1 | 107.2 | 0.393 | 13.8 |
| 600 | 89.8 | 118.4 | 0.405 | 12.2 |

Sources of the error bar on the first-order volume expansion of S57, added in quadrature
| Source | Arithmetic | Change (10⁻⁶/K) |
| --- | --- | --- |
| supercell, mesh and strain | 88.80 − 88.17 | 0.63 |
| the two theories | 101.58 − 88.17 | 13.41 |

Limits and warnings
No bar covers anharmonicity beyond the quasi-harmonic level or the functional's error.
For these phonons DFT's structure of S57 was relaxed afresh in the learned potential, which changed it by 0.7% in volume and up to 1.20 Å in an atom's place. The phonons are those of the result, which can differ from the search's structure too.
The potential has no spins, so magnetic order, its heat capacity and its coupling to the lattice are left out.
In S57 52% of the rms force at 600 K isn't harmonic, so its values at that temperature and above are rough.
For K in S57 41% of the rms force isn't harmonic at 300 K, so that element's motion is rough from there.
No separate long-range electric term is added to the phonons, so the splitting of longitudinal from transverse optical modes is missing at Γ and rough near it.
Values above room temperature assume that the phase survives.

Wall time and hardware
The relaxation and the phonons at rest, under strain and at each volume, with their tests, in the learned potential, for S57 (22 atoms in the cell): 57 s on one H100 and 20 CPU cores, both shared with up to five other calculations.


Relaxed in the learned potential, S57 has the same structure as S21, with no atom over 0.01 Å from its counterpart. So these
  values are that one structure's, and can't tell those polymorphs apart.